# The removal of an element for F2-1: KEr3Te3Br18Cl4

Its self-consistent runs, the preliminary ones and those for corrections included. Energies and band edges depend on the cutoff and k-points, and different programs and functionals share no zero
| Program | Functional | Cutoff (eV) | Cell | Å³/atom | k-points | Energy (eV) | Pressure (GPa) | Largest force (eV/Å) |
| --- | --- | --- | --- | --- | --- | --- | --- | --- |
| VASP | r2scan+rvv10 (spin, 4f in the core) | 500 | Er6Te6Br36Cl8 | 44.548 | 2 | −933.38000 |  | 0.4243 |
| VASP | r2scan+rvv10 (spin, 4f in the core) | 500 | Er6Te6Br36Cl8 | 34.850 | 2 | −934.34021 |  | 0.5349 |
| VASP | r2scan+rvv10 (spin, 4f in the core) | 600 | Er6Te6Br36Cl8 | 34.448 | 6 | −935.37942 | −0.035 | 0.1677 |
| VASP | r2scan+rvv10 (spin, 4f in the core) | 600 | Er6Te6Br36Cl8 | 34.293 | 6 | −935.50855 | −0.007 | 0.0396 |
| VASP | r2scan+rvv10 (spin, 4f in the core) | 600 | Er6Te6Br36Cl8 | 34.262 | 2 | −935.50873 | 0.005 | 0.0029 |
| VASP | r2scan+rvv10 (4f in the core) | 500 | Er6Te6Br36Cl8 | 34.262 | 2 | −934.92156 |  | 0.1311 |
| VASP | r2scan+rvv10 (spin, 4f in the core) | 500 | Er6Te6Br36Cl8 | 34.262 | 2 | −935.47594 |  | 0.0092 |
| VASP | r2scan+rvv10 (spin, 4f in the core) | 500 | Er6Te6Br36Cl8 | 34.262 | 2 | −935.47595 |  | 0.0073 |
| VASP | r2scan+rvv10 (spin, 4f in the core) | 500 | Er6Te6Br36Cl8 | 34.262 | 2 | −935.47595 |  | 0.0069 |
| VASP | r2scan+rvv10 (spin, 4f in the core) | 600 | Er6Te6Br36Cl8 | 34.247 | 8 | −935.50962 | −0.007 | 0.0030 |
| VASP | r2scan+rvv10 (spin, 4f in the core) | 600 | Er6Te6Br36Cl8 | 34.245 | 8 | −935.50956 | −0.010 | 0.0045 |
| VASP | r2scan+rvv10 (spin, 4f in the core) | 500 | Er2Br6 | 36.681 | 10 | −162.63798 |  | 0.2504 |
| VASP | r2scan+rvv10 (4f in the core) | 600 | Er2Br6 | 33.720 | 7 | −162.73035 | −0.065 | 0.0127 |
| VASP | r2scan+rvv10 (4f in the core) | 600 | Er2Br6 | 33.720 | 27 | −162.73119 | −0.051 | 0.0097 |
| VASP | r2scan+rvv10 (spin) | 500 | Te8Br32 | 38.588 | 3 | −635.62979 |  | 0.2356 |
| VASP | r2scan+rvv10 | 600 | Te8Br32 | 34.014 | 2 | −636.21921 | 0.035 | 0.0080 |
| VASP | r2scan+rvv10 | 600 | Te8Br32 | 34.014 | 8 | −636.24341 | 0.040 | 0.0111 |
| VASP | r2scan+rvv10 (spin, 4f in the core) | 500 | Er2Cl6 | 25.136 | 12 | −123.03185 |  | 0.1630 |
| VASP | r2scan+rvv10 (4f in the core) | 600 | Er2Cl6 | 23.216 | 9 | −123.12076 | −0.037 | 0.0127 |
| VASP | r2scan+rvv10 (4f in the core) | 600 | Er2Cl6 | 23.135 | 10 | −123.12395 | 0.005 | 0.0018 |
| VASP | r2scan+rvv10 (4f in the core) | 600 | Er2Cl6 | 23.135 | 28 | −123.12398 | 0.117 | 0.0010 |
| VASP | r2scan+rvv10 (spin, 4f in the core) | 500 | Er2Cl6 | 34.469 | 10 | −122.88165 |  | 0.0638 |
| VASP | r2scan+rvv10 (4f in the core) | 600 | Er2Cl6 | 28.978 | 7 | −123.06151 | −0.041 | 0.0247 |
| VASP | r2scan+rvv10 (4f in the core) | 600 | Er2Cl6 | 29.025 | 9 | −123.06163 | −0.005 | 0.0043 |
| VASP | r2scan+rvv10 (4f in the core) | 600 | Er2Cl6 | 29.025 | 33 | −123.06186 | 0.074 | 0.0025 |
| VASP | r2scan+rvv10 (spin, 4f in the core) | 600 | Er6Te6Br36Cl8 | 34.247 | 8 | −935.50964 | 0.016 | 0.0087 |
